# Phonons of S90 in DFT: Li4Fe2SnBr14

Calculated with VASP (r²SCAN+rVV10) and phonopy.

## The displacements

| Run | Atom | Displacement (Å) | Energy above the undisplaced cell (meV) | Restoring force over displacement (eV/Å²) | Electronic steps |
| --- | --- | --- | --- | --- | --- |
| 1 | Li 1 | −0.0128 −0.0153 0.0000 | 0.36 | 1.207 | 20 |
| 2 | Li 1 | −0.0152 0.0130 0.0000 | 0.15 | 1.457 | 24 |
| 3 | Li 1 | 0.0033 0.0039 −0.0193 | 0.35 | 1.040 | 20 |
| 4 | Li 5 | −0.0128 −0.0153 0.0000 | 0.25 | 1.956 | 20 |
| 5 | Li 5 | −0.0152 0.0130 0.0000 | 0.36 | 1.372 | 22 |
| 6 | Li 5 | 0.0033 0.0039 −0.0193 | 0.36 | 1.384 | 20 |
| 7 | Fe 9 | −0.0128 −0.0153 0.0000 | 2.17 | 10.753 | 20 |
| 8 | Fe 9 | −0.0152 0.0130 0.0000 | 2.54 | 12.435 | 20 |
| 9 | Fe 9 | 0.0033 0.0039 −0.0193 | 2.40 | 11.442 | 20 |
| 10 | Br 13 | −0.0128 −0.0153 0.0000 | 1.14 | 5.427 | 22 |
| 11 | Br 13 | −0.0152 0.0130 0.0000 | 0.95 | 4.637 | 24 |
| 12 | Br 13 | 0.0033 0.0039 −0.0193 | 0.60 | 3.330 | 22 |
| 13 | Br 15 | −0.0128 −0.0153 0.0000 | 0.59 | 2.914 | 22 |
| 14 | Br 15 | −0.0152 0.0130 0.0000 | 1.79 | 8.922 | 21 |
| 15 | Br 15 | 0.0033 0.0039 −0.0193 | 0.24 | 1.284 | 24 |
| 16 | Br 21 | −0.0128 −0.0153 0.0000 | 0.43 | 2.483 | 22 |
| 17 | Br 21 | −0.0152 0.0130 0.0000 | 0.54 | 2.646 | 22 |
| 18 | Br 21 | 0.0033 0.0039 −0.0193 | 1.89 | 9.624 | 22 |
| 19 | Br 25 | −0.0128 −0.0153 0.0000 | 0.46 | 2.663 | 24 |
| 20 | Br 25 | −0.0152 0.0130 0.0000 | 0.90 | 4.090 | 20 |
| 21 | Br 25 | 0.0033 0.0039 −0.0193 | 0.84 | 5.584 | 20 |
| 22 | Br 27 | −0.0128 −0.0153 0.0000 | 1.75 | 7.325 | 21 |
| 23 | Br 27 | −0.0152 0.0130 0.0000 | 0.41 | 2.600 | 20 |
| 24 | Br 27 | 0.0033 0.0039 −0.0193 | 0.55 | 3.391 | 22 |
| 25 | Br 31 | −0.0128 −0.0153 0.0000 | 0.70 | 3.259 | 24 |
| 26 | Br 31 | −0.0152 0.0130 0.0000 | 1.43 | 5.959 | 20 |
| 27 | Br 31 | 0.0033 0.0039 −0.0193 | 0.68 | 3.015 | 22 |
| 28 | Br 35 | −0.0128 −0.0153 0.0000 | 1.13 | 5.506 | 22 |
| 29 | Br 35 | −0.0152 0.0130 0.0000 | 0.31 | 1.694 | 20 |
| 30 | Br 35 | 0.0033 0.0039 −0.0193 | 0.70 | 3.355 | 22 |
| 31 | Sn 41 | −0.0128 −0.0153 0.0000 | 2.26 | 11.311 | 20 |
| 32 | Sn 41 | −0.0152 0.0130 0.0000 | 2.35 | 11.784 | 22 |
| 33 | Sn 41 | 0.0033 0.0039 −0.0193 | 2.38 | 11.904 | 20 |
| 34 | Li 1 | 0.0128 0.0153 −0.0000 | 0.15 | 0.684 | 22 |
| 35 | Li 1 | 0.0152 −0.0130 −0.0000 | 0.39 | 1.174 | 24 |
| 36 | Li 1 | −0.0033 −0.0039 0.0193 | 0.21 | 1.380 | 24 |
| 37 | Li 5 | 0.0128 0.0153 −0.0000 | 0.54 | 1.149 | 22 |
| 38 | Li 5 | 0.0152 −0.0130 −0.0000 | 0.07 | 1.154 | 20 |
| 39 | Li 5 | −0.0033 −0.0039 0.0193 | 0.17 | 1.302 | 22 |
| 40 | Fe 9 | 0.0128 0.0153 −0.0000 | 2.26 | 11.098 | 20 |
| 41 | Fe 9 | 0.0152 −0.0130 −0.0000 | 2.47 | 12.344 | 22 |
| 42 | Fe 9 | −0.0033 −0.0039 0.0193 | 2.35 | 12.314 | 22 |
| 43 | Br 13 | 0.0128 0.0153 −0.0000 | 1.01 | 5.364 | 20 |
| 44 | Br 13 | 0.0152 −0.0130 −0.0000 | 0.87 | 4.578 | 20 |
| 45 | Br 13 | −0.0033 −0.0039 0.0193 | 0.72 | 3.269 | 22 |
| 46 | Br 15 | 0.0128 0.0153 −0.0000 | 0.58 | 2.968 | 22 |
| 47 | Br 15 | 0.0152 −0.0130 −0.0000 | 1.88 | 9.434 | 22 |
| 48 | Br 15 | −0.0033 −0.0039 0.0193 | 0.27 | 1.289 | 22 |
| 49 | Br 21 | 0.0128 0.0153 −0.0000 | 0.54 | 2.356 | 20 |
| 50 | Br 21 | 0.0152 −0.0130 −0.0000 | 0.53 | 2.705 | 22 |
| 51 | Br 21 | −0.0033 −0.0039 0.0193 | 1.84 | 9.062 | 21 |
| 52 | Br 25 | 0.0128 0.0153 −0.0000 | 0.58 | 2.563 | 22 |
| 53 | Br 25 | 0.0152 −0.0130 −0.0000 | 0.73 | 4.003 | 24 |
| 54 | Br 25 | −0.0033 −0.0039 0.0193 | 1.45 | 5.857 | 22 |
| 55 | Br 27 | 0.0128 0.0153 −0.0000 | 1.10 | 6.923 | 22 |
| 56 | Br 27 | 0.0152 −0.0130 −0.0000 | 0.65 | 2.644 | 22 |
| 57 | Br 27 | −0.0033 −0.0039 0.0193 | 0.82 | 3.441 | 22 |
| 58 | Br 31 | 0.0128 0.0153 −0.0000 | 0.59 | 3.179 | 22 |
| 59 | Br 31 | 0.0152 −0.0130 −0.0000 | 0.91 | 5.726 | 20 |
| 60 | Br 31 | −0.0033 −0.0039 0.0193 | 0.53 | 3.028 | 22 |
| 61 | Br 35 | 0.0128 0.0153 −0.0000 | 1.05 | 5.390 | 22 |
| 62 | Br 35 | 0.0152 −0.0130 −0.0000 | 0.36 | 1.699 | 21 |
| 63 | Br 35 | −0.0033 −0.0039 0.0193 | 0.64 | 3.350 | 22 |
| 64 | Sn 41 | 0.0128 0.0153 −0.0000 | 2.26 | 11.313 | 21 |
| 65 | Sn 41 | 0.0152 −0.0130 −0.0000 | 2.36 | 11.779 | 24 |
| 66 | Sn 41 | −0.0033 −0.0039 0.0193 | 2.38 | 11.913 | 22 |

## The run that the report quotes

```
DAV:  16    -0.554591180451E+03   -0.23405E-03   -0.20728E-03 13200   0.708E-01    0.155E-01
DAV:  17    -0.554591249037E+03   -0.68586E-04   -0.67164E-04 12870   0.389E-01    0.111E-01
DAV:  18    -0.554591267097E+03   -0.18060E-04   -0.19147E-04 12930   0.212E-01    0.479E-02
DAV:  19    -0.554591273410E+03   -0.63124E-05   -0.65358E-05 12900   0.744E-02    0.212E-02
DAV:  20    -0.554591268213E+03    0.51969E-05   -0.10132E-05  8685   0.361E-02    0.141E-02
DAV:  21    -0.554591268426E+03   -0.21322E-06   -0.15357E-05  7980   0.323E-02    0.664E-03
DAV:  22    -0.554591268489E+03   -0.63239E-07   -0.18599E-06  6030   0.173E-02
   1 F= -.55459127E+03 E0= -.55459127E+03  d E =-.123319E-73  mag=    19.9999
```

```
  FREE ENERGIE OF THE ION-ELECTRON SYSTEM (eV)
  ---------------------------------------------------
  free  energy   TOTEN  =      -554.59126849 eV

  energy  without entropy=     -554.59126849  energy(sigma->0) =     -554.59126849
 POSITION                                       TOTAL-FORCE (eV/Angst)
 -----------------------------------------------------------------------------------
      0.03449      1.17925    -10.20460        -0.009132      0.011113      0.018398
     -6.63083      1.18091    -10.19942        -0.004919      0.007063      0.008775
    -11.17783      1.40087     -2.64790         0.005361     -0.007043     -0.010512
     -4.51251      1.39921     -2.65307         0.005040     -0.008131     -0.009852
     -6.61328      4.51899     -8.24610        -0.002641     -0.013163      0.000425
     -5.49389     -2.10631     -8.24418        -0.002543     -0.013010     -0.000255
     -4.53007     -1.93888     -4.60640         0.006144      0.011565      0.004842
     -5.64945      4.68642     -4.60832         0.000247      0.014180      0.005240
     -1.18186     -1.35382     -1.59248         0.025221      0.053325     -0.235710
     -7.84389     -1.34828     -1.60665         0.002303     -0.002461      0.001993
     -9.96477      3.93006    -11.24067        -0.002381      0.003573     -0.004595
     -3.29945      3.92839    -11.24585        -0.001352      0.005030     -0.004045
     -5.57390     -1.05763     -2.25451        -0.001486      0.000819      0.000419
     -6.69329      5.56766     -2.25642        -0.052715     -0.005828      0.019894
     -8.86225      0.72764     -1.43203         0.002804     -0.001425      0.000512
     -2.19693      0.72598     -1.43720         0.003636     -0.006526      0.007264
     -5.56944      3.63775    -10.59799        -0.000473     -0.000228      0.000221
     -4.45006     -2.98755    -10.59607         0.000071     -0.002497     -0.000322
     -2.28109      1.85248    -11.42047        -0.000425     -0.001101     -0.000087
     -8.94641      1.85414    -11.41529        -0.002165      0.001353     -0.000520
     -6.72517      6.74757    -12.42369         0.003446     -0.081359      0.139675
     -5.60579      0.12227    -12.42178        -0.001560     -0.001834     -0.002342
     -4.41817     -4.16745     -0.42880         0.001563      0.001959      0.007495
     -5.53755      2.45784     -0.43072         0.000700      0.001900      0.006105
     -4.51049      0.36004     -8.64426         0.002109     -0.005666     -0.018866
     -5.62987      6.98534     -8.64618         0.002928     -0.006037     -0.021236
     -3.35410     -2.98384     -6.83615         0.005323      0.015493     -0.005011
     -4.47349      3.64145     -6.83807         0.005551      0.016162     -0.004653
     -7.78924      5.56395     -6.01634        -0.004828     -0.014661      0.001864
     -6.66985     -1.06134     -6.01443        -0.005713     -0.016087      0.002861
     -3.47820      0.51207     -5.05009         0.011821     -0.005644      0.004619
    -10.14351      0.51373     -5.04492         0.012259     -0.006329      0.003085
     -7.66515      2.06805     -7.80240        -0.012742      0.006056     -0.006586
     -0.99983      2.06639     -7.80758        -0.012767      0.006070     -0.007295
     -1.13748     -1.34384     -9.61376        -0.001117      0.000805     -0.002417
     -7.80280     -1.34218     -9.60858        -0.002502     -0.000886     -0.002212
     -6.63285      2.22007     -4.20824        -0.001824      0.004984      0.015809
     -5.51347     -4.40523     -4.20632        -0.003399      0.004936      0.014945
    -10.00586      3.92395     -3.23874         0.027076      0.033999      0.054881
     -3.34054      3.92229     -3.24392         0.003215      0.000107      0.002425
      1.09365      1.28840     -6.43143        -0.001133     -0.000578      0.008954
     -5.57167      1.29006     -6.42625         0.000998     -0.000002      0.005815
 -----------------------------------------------------------------------------------
    total drift:                               -0.000428     -0.000737     -0.001615
```

## Frequencies at the wave vectors that the supercell holds, in THz

(0.500, 0.500, 0.000): 1.16 1.20 1.27 1.38 1.45 1.45 1.48 1.59 1.60 1.65 1.73 1.73 1.77 1.82 1.83 1.85 1.87 2.01 2.20 2.26 2.30 2.32 2.38 2.50 2.57 2.58 2.67 2.70 2.78 2.83 2.93 2.98 3.28 3.29 3.37 3.48 3.52 4.28 4.48 5.34 5.35 5.38 5.62 5.71 5.85 5.88 5.93 6.08 6.23 6.46 6.62 6.75 7.18 7.29 7.59 8.35 8.38 8.59 8.66 8.88 8.93 9.29 9.45

Further known sources of error: the PAW files or their frozen cores.
